# A search for the whole electrode reaction for S777: Na2Cu4TeCl8

Its self-consistent runs, the preliminary ones and those for corrections included. Energies and band edges depend on the cutoff and k-points, and different programs and functionals share no zero
| Program | Functional | Cutoff (eV) | Cell | Å³/atom | k-points | Energy (eV) | Pressure (GPa) | Largest force (eV/Å) |
| --- | --- | --- | --- | --- | --- | --- | --- | --- |
| VASP | r2scan+rvv10 (spin) | 500 | Cu1Cl2 | 23.128 | 25 | −24.36504 |  | 0.0871 |
| VASP | r2scan+rvv10 (spin) | 600 | Cu1Cl2 | 21.178 | 25 | −24.38651 | 0.010 | 0.0034 |
| VASP | r2scan+rvv10 (spin) | 600 | Cu1Cl2 | 21.162 | 25 | −24.38641 | 0.023 | 0.0008 |
| VASP | r2scan+rvv10 (spin) | 600 | Cu1Cl2 | 21.162 | 138 | −24.38654 | 0.098 | 0.0012 |
| VASP | r2scan+rvv10 | 500 | Cu1Cl2 | 21.162 | 41 | −24.13623 |  | 0.0245 |
| VASP | r2scan+rvv10 (spin) | 500 | Cu1Cl2 | 21.162 | 41 | −24.38822 |  | 0.0022 |
| VASP | r2scan+rvv10 (spin) | 500 | Cu2Cl4 | 21.162 | 34 | −48.74660 |  | 0.0020 |
| VASP | r2scan+rvv10 (spin) | 500 | Cu2Cl4 | 21.162 | 25 | −48.77504 |  | 0.0049 |
| VASP | r2scan+rvv10 (spin) | 500 | Cu2Cl4 | 21.162 | 32 | −48.78575 |  | 0.0073 |
| VASP | r2scan+rvv10 (spin) | 500 | Cu1Cl2 | 21.162 | 60 | −24.38831 |  | 0.0017 |
| VASP | r2scan+rvv10 (spin) | 500 | Cu2Cl4 | 21.162 | 37 | −48.75330 |  | 0.0093 |
| VASP | r2scan+rvv10 (spin) | 500 | Cu1Cl2 | 21.162 | 46 | −24.38849 |  | 0.0015 |
| VASP | r2scan+rvv10 (spin) | 600 | Cu2Cl4 | 21.162 | 58 | −48.78254 | 0.056 | 0.0100 |
| VASP | r2scan+rvv10 (spin) | 500 | Cl4Cu3 | 20.841 | 8 | −59.62369 |  | 0.0148 |
| VASP | r2scan+rvv10 | 600 | Cl4Cu3 | 20.210 | 12 | −59.58396 | −0.015 | 0.0041 |
| VASP | r2scan+rvv10 (spin) | 500 | Cl4Cu3 | 20.210 | 18 | −59.60930 |  | 0.0197 |
| VASP | r2scan+rvv10 | 500 | Cl4Cu3 | 20.210 | 18 | −59.59861 |  | 0.0186 |
| VASP | r2scan+rvv10 (spin) | 500 | Cl4Cu3 | 20.210 | 18 | −59.60930 |  | 0.0210 |
| VASP | r2scan+rvv10 (spin) | 500 | Cl4Cu3 | 20.210 | 21 | −59.60930 |  | 0.0203 |
| VASP | r2scan+rvv10 (spin) | 600 | Cl4Cu3 | 20.210 | 48 | −59.61347 | 0.206 | 0.0221 |
| VASP | r2scan+rvv10 (spin) | 500 | Na1Cl1 | 21.943 | 10 | −13.30872 |  | 0.0000 |
| VASP | r2scan+rvv10 | 600 | Na1Cl1 | 21.407 | 8 | −13.31157 | 0.001 | 0.0000 |
| VASP | r2scan+rvv10 | 600 | Na1Cl1 | 21.407 | 22 | −13.31333 | 0.087 | 0.0000 |
| VASP | r2scan+rvv10 (spin) | 500 | Cu4Te8Cl4 | 28.560 | 6 | −272.89947 |  | 0.1284 |
| VASP | r2scan+rvv10 | 600 | Cu4Te8Cl4 | 27.335 | 6 | −272.97603 | −0.026 | 0.0181 |
| VASP | r2scan+rvv10 | 600 | Cu4Te8Cl4 | 27.335 | 26 | −272.97171 | −0.023 | 0.0174 |
| VASP | r2scan+rvv10 | 600 | Cu4Te8Cl4 | 27.335 | 18 | −272.97250 | −0.023 | 0.0173 |
| VASP | r2scan+rvv10 (spin) | 500 | Li1Cl1 | 16.998 | 10 | −14.03082 |  | 0.0000 |
| VASP | r2scan+rvv10 | 600 | Li1Cl1 | 16.451 | 10 | −14.03993 | −0.006 | 0.0000 |
| VASP | r2scan+rvv10 | 600 | Li1Cl1 | 16.451 | 35 | −14.04104 | 0.012 | 0.0000 |
| VASP | r2scan+rvv10 (spin) | 500 | Cu7Li1 | 11.500 | 26 | −77.95691 |  | 0.1118 |
| VASP | r2scan+rvv10 | 600 | Cu7Li1 | 11.353 | 50 | −77.89188 | 0.093 | 0.0103 |
| VASP | r2scan+rvv10 (spin) | 500 | Cu7Li1 | 11.353 | 146 | −77.91966 |  | 0.0197 |
| VASP | r2scan+rvv10 | 500 | Cu7Li1 | 11.353 | 146 | −77.91966 |  | 0.0212 |
| VASP | r2scan+rvv10 | 600 | Cu7Li1 | 11.353 | 272 | −77.86855 | −0.115 | 0.0181 |
| VASP | r2scan+rvv10 (spin) | 500 | Li2Te1 | 23.031 | 8 | −36.88849 |  | 0.0000 |
| VASP | r2scan+rvv10 | 600 | Li2Te1 | 22.937 | 8 | −36.89956 | 0.004 | 0.0000 |
| VASP | r2scan+rvv10 | 600 | Li2Te1 | 22.937 | 20 | −36.91311 | −0.192 | 0.0000 |
| VASP | r2scan+rvv10 (spin) | 500 | Cu1 | 11.454 | 20 | −10.59247 |  | 0.0000 |
| VASP | r2scan+rvv10 | 600 | Cu1 | 11.268 | 72 | −10.54406 | −0.087 | 0.0000 |
| VASP | r2scan+rvv10 (spin) | 500 | Cu1 | 11.268 | 120 | −10.55269 |  | 0.0000 |
| VASP | r2scan+rvv10 | 500 | Cu1 | 11.268 | 120 | −10.55269 |  | 0.0000 |
| VASP | r2scan+rvv10 | 600 | Cu1 | 11.268 | 286 | −10.54506 | 0.047 | 0.0000 |
